# Thermal conductivity of the lattice: Sr5Ge2Cl2, polymorph S9

The nominal charges in Sr5Ge2Cl2 are Sr +2, Ge -4 and Cl -1.

Thermal conductivity of the lattice of polymorph S9, from three-phonon and isotope scattering in the learned potential (phono3py, relaxation times, with the terms between branches)
| T (K) | Mean over directions (W/(m K)) | Share from coherence between branches |
| --- | --- | --- |
| 100 | 0.633 | 42% |
| 200 | 0.502 | 63% |
| 300 | 0.446 | 72% |
| 600 | 0.369 | 83% |
| 900 | 0.330 | 87% |

At 300 K, in W/(m K)
| Mean | Error bar | Along a | Along b | Along c | Mean with 30 nm grains |
| --- | --- | --- | --- | --- | --- |
| 0.45 | ±0.05 | 0.339 | 0.603 | 0.396 | 0.426 |

Sources of the error bar of S9, added in quadrature
| Source | Arithmetic | Change (W/(m K)) |
| --- | --- | --- |
| Mesh, carried on to an endless one | (0.446 − 0.424)/(∛(126/40) − 1) | 0.047 |
| Range of the constants | 0.434 − 0.424 | 0.010 |

Diffusivity κ/C and effusivity √(κC) of S9, from the mean conductivity and the harmonic heat capacity
| T (K) | κ (W/(m K)) | C (MJ/(m³ K)) | Diffusivity (mm²/s) | Effusivity (W √s/(m² K)) |
| --- | --- | --- | --- | --- |
| 100 | 0.633 | 1.07 | 0.594 | 820 |
| 300 | 0.446 | 1.31 | 0.342 | 760 |
| 600 | 0.369 | 1.33 | 0.277 | 700 |

The modes of S9 at 300 K, with medians weighted by the heat carried as particles
| Median frequency (THz) | Speed (km/s) | Lifetime (ps) | Mean free path (nm) |
| --- | --- | --- | --- |
| 1.0 | 1.31 | 2.0 | 2.4 |

Anharmonicity of S9
| T (K) | Width ÷ frequency, capped at 100%, mean by heat capacity | Heat capacity in overdamped modes | Anharmonic share of the rms force |
| --- | --- | --- | --- |
| 100 | 1.8% | 0.0% | 18% |
| 300 | 5.3% | 0.0% | 33% |
| 600 | 10.5% | 0.0% | 54% |

Limits and warnings
The bar is the mean's alone, and covers the mesh and the range of the third-order constants, but those constants weren't tested against DFT for S9. It doesn't cover the harmonic supercell's size, four-phonon scattering, the shift of frequencies with temperature or defects, which may matter more.
In S9 54% of the rms force at 600 K isn't harmonic, so its values at that temperature and above are rough.
For Cl in S9 42% of the rms force isn't harmonic at 300 K, so that element's motion is rough from there.
No separate long-range electric term is added to the phonons, so the splitting of longitudinal from transverse optical modes is missing at Γ and rough near it.
The values are for a perfect crystal, and assume that the phase survives at each temperature.

Wall time and hardware
The test of anharmonicity, the third-order constants and phono3py's three runs, in the learned potential, for S9 (54 atoms in the cell): 2,301 s on one H100 and 20 CPU cores, both shared with up to five other calculations.




Further known sources of error: the mesh of k-points or wave vectors.